# Optical properties: In2Ni3Si3, polymorph S8

The nominal charges in In2Ni3Si3 are In +3, Ni +2 and Si -4.

Optical properties of In2Ni3Si3 in polymorph S8
Structure: S8 (P1), 32 atoms
Method: independent electrons in r²SCAN+rVV10, with an assumed damping of 0.1 eV
Left out: excitons, local fields (not in the ±; a field response has them), transitions that need a phonon, spin–orbit coupling in the spectrum, bands over 20 eV up, off-diagonal parts between bands
Not reliable: VASP's plasma energy along an axis with only two k-points, where symmetry can cancel the velocity, and so the anisotropy and the infrared along it
Not in the ±: the smearing and the few k-points, which can lower or raise VASP's plasma energy, in other structures often by over
  10%
Not converged with the k-mesh: the plasma energy, and so the infrared

VASP, squared plasma energy along x, y, z (eV²; no gap; filling smeared by 0.2 eV; no spin)
4×3×2: 27.620, 11.444, 2.204
4×4×2: 23.341, 20.256, 1.864
5×4×2: 50.647, 21.308, 1.747
mean: 33.869, 17.669, 1.938
no free electrons' plasma edge (ε₁ is already positive at 0.1 eV) along: z

Colour of reflected daylight (CIELAB)
L* 83, a* 1, b* 1

Values (of the mean spectrum of three close k-meshes; ± is their scatter, and at least the last digit; the count along a₃ wasn't varied)
Plasma energy of the free electrons, as a root mean square (eV): 4.22 ± 0.67
Least principal plasma energy (eV): 1.39 ± 0.09
Greatest principal plasma energy (eV): 5.83 ± 1.21
Plasma edge along y, where ε₁ first rises through zero (eV): 18.82 ± 10.39
Reflectance at 193 nm (%): 50.9 ± 0.7
Reflectance at 450 nm (%): 61.5 ± 2.0
Reflectance at 589 nm (%): 63.5 ± 3.0
Reflectance at 1550 nm (%): 78.5 ± 4.8

Wall time and hardware
Rough PBE steps, only to start the orbitals (for the spectrum), in VASP at 600 eV, 32 atoms of S8 (P1), 64 k-points, 216 bands: 3390 s on 16 CPU cores (AMD EPYC)
r²SCAN+rVV10, self-consistent (for the spectrum), in VASP at 600 eV, 32 atoms of S8 (P1), 64 k-points, 216 bands: 10013 s on 16 CPU cores (AMD EPYC)
r²SCAN+rVV10, dielectric function at the held density (for the spectrum), in VASP at 600 eV, 32 atoms of S8 (P1), 14 k-points, 336 bands: 845 s on 16 CPU cores (AMD EPYC)
r²SCAN+rVV10, dielectric function at the held density (for the spectrum), in VASP at 600 eV, 32 atoms of S8 (P1), 20 k-points, 336 bands: 1102 s on 16 CPU cores (AMD EPYC)
r²SCAN+rVV10, dielectric function at the held density (for the spectrum), in VASP at 600 eV, 32 atoms of S8 (P1), 22 k-points, 336 bands: 1276 s on 16 CPU cores (AMD EPYC)
